# Vibrations at the zone centre, in DFT: Cs7K6Rb7Tl7N9, polymorph S143

The nominal charges in Cs7K6Rb7Tl7N9 are Cs +1, K +1, Rb +1, Tl +1 and N -3.

Settings, polymorph S143 of Cs7K6Rb7Tl7N9
Our DFT code, 500 eV, 0 K, no spin or spin–orbit coupling; structure and forces: r²SCAN+rVV10
occupations: Gaussian smearing of 0.1 eV; no gap in r²SCAN+rVV10 on the 5×4×2 k-mesh
error bars cover: k-mesh, cutoff, step and force noise; never the functional's error or temperature
not calculated: wave vectors other than Γ, anharmonicity
in the relaxation for these runs one Rb atom moved by 0.52 Å, the most of any, so the results are of a somewhat different structure from the one that they started from

Optical modes at Γ, polymorph S143 of Cs7K6Rb7Tl7N9: P1, 36 atoms, 46.83 Å³/atom
modes: 105; imaginary: 0; noise floor of the force constants, for the lowest mode: 4 cm⁻¹
total energy at rest: -4322.8838 eV/atom, comparable only within one build of our DFT code
Raman active: 105A; infrared active: 105A; silent: none
mode  cm⁻¹           symmetry  kinetic energy; motion
1     9.6 ± 0.8      A         Rb 81%
2     12.3           A         Rb 79%
104   1808.7         A         N 100%; stretches N–N
105   2090.5 ± 14.4  A         N 100%; stretches N–N out of phase

Wall time and hardware
Our DFT code, r²SCAN+rVV10, a relaxation of the cell and the atoms: 36 atoms (P1 at rest), 5×4×2 k-points, 500 eV, 38 s on one NVIDIA H100 GPU
Our DFT code, r²SCAN+rVV10, the forces and stress at rest: 36 atoms (P1 at rest), 5×4×2 k-points, 500 eV, 8 s on one NVIDIA H100 GPU
Our DFT code, r²SCAN+rVV10, the forces of a displaced cell: 36 atoms (P1 at rest), 5×4×2 k-points, 500 eV, 7 s (median of 216 runs) on one NVIDIA H100 GPU
Our DFT code, r²SCAN+rVV10, the forces of a frozen mode: 36 atoms (P1 at rest), 5×4×2 k-points, 500 eV, 7 s (median of 4 runs) on one NVIDIA H100 GPU
Our DFT code, r²SCAN+rVV10, the forces of a frozen mode: 36 atoms (P1 at rest), 7×6×3 k-points, 500 eV, 14 s (median of 4 runs) on one NVIDIA H100 GPU
Our DFT code, r²SCAN+rVV10, the forces of a frozen mode: 36 atoms (P1 at rest), 5×4×2 k-points, 650 eV, 8 s (median of 4 runs) on one NVIDIA H100 GPU
